# Searches of neighbouring compositions: Rb3Cu2SeBr3

DFT here is VASP in r²SCAN+rVV10. “The potential” is a learned interatomic potential.

Rb2Cu4Se3Br, as DFT relaxed it:
P4/mmm; a 4.017, b 4.017, c 13.938, α 90.0, β 90.0, γ 90.0
Rb 2g 0.000 0.000 0.647
Cu 4i 0.500 0.000 0.110
Se 1a 0.000 0.000 0.000
Se 2h 0.500 0.500 0.205
Br 1d 0.500 0.500 0.500
Rb has 8 Se/Br at 3.50–3.51 Å; Cu has 4 Se at 2.41–2.52 Å.

The relaxation of Rb2Cu4Se3Br on the coarser k-mesh, printed by the script:
step   energy/eV  volume/Å³  force/(eV/Å)  pressure/GPa  cycles
   1  -136.99933    223.087        0.1254        -0.001      25
   2  -136.99535    227.578        0.1314        -0.705      13
   3  -137.00246    224.633        0.0069        -0.021      14
   4  -137.00296    224.608        0.0061         0.049      14
   5  -137.00388    225.335        0.0101         0.007      15
   6  -137.00355    224.859        0.0026        -0.011      14

VASP's OSZICAR for Rb2Cu4Se3Br, on the final 8×8×3 k-mesh:
       N       E                     dE             d eps       ncg     rms          rms(c)
DAV:   1    -0.140637827332E+03   -0.14064E+03   -0.15066E+01  5368   0.578E+01    0.198E+01
DAV:   2    -0.138713930584E+03    0.19239E+01   -0.37879E+01  4904   0.644E+01    0.164E+01
DAV:   3    -0.136921055142E+03    0.17929E+01   -0.75945E+00  5020   0.382E+01    0.325E+00
DAV:   4    -0.137021599536E+03   -0.10054E+00   -0.13342E+00  5088   0.502E+00    0.386E+00
DAV:   5    -0.137027614575E+03   -0.60150E-02   -0.71754E-02  6232   0.248E+00    0.387E+00
DAV:   6    -0.137029028989E+03   -0.14144E-02   -0.68256E-03  4768   0.404E-01    0.433E+00
DAV:   7    -0.137015453470E+03    0.13576E-01   -0.77201E-02  4348   0.169E+00    0.473E-01
DAV:   8    -0.137014052476E+03    0.14010E-02   -0.10988E-02  5296   0.642E-01    0.590E-01
DAV:   9    -0.137010969485E+03    0.30830E-02   -0.29878E-03  5708   0.249E-01    0.443E-01
DAV:  10    -0.137009418554E+03    0.15509E-02   -0.24736E-03  5864   0.260E-01    0.110E-01
DAV:  11    -0.137009109375E+03    0.30918E-03   -0.33134E-03  5684   0.337E-01    0.218E-01
DAV:  12    -0.137008976825E+03    0.13255E-03   -0.89435E-04  4732   0.179E-01    0.184E-01
DAV:  13    -0.137008993759E+03   -0.16935E-04   -0.13193E-04  5292   0.551E-02    0.193E-01
DAV:  14    -0.137008996344E+03   -0.25845E-05   -0.61008E-05  5532   0.482E-02    0.349E-02
DAV:  15    -0.137008992303E+03    0.40405E-05   -0.12551E-05  4012   0.205E-02    0.138E-01
DAV:  16    -0.137008990351E+03    0.19518E-05   -0.57558E-06  3132   0.984E-03
   1 F= -.13700899E+03 E0= -.13699751E+03  d E =-.229639E-01

Cu7Se4, as DFT relaxed it:
P-421m; a 6.351, b 6.351, c 8.894, α 90.0, β 90.0, γ 90.0
Cu 2b 0.500 0.500 0.500
Cu 4e 0.645 0.145 0.365
Cu 4e 0.142 0.358 0.126
Cu 4d 0.500 0.500 0.219
Se 4e 0.234 0.734 0.114
Se 4e 0.764 0.264 0.625
Cu has 4 Se at 2.41–2.64 Å; Cu–Cu contacts of 2.50 Å.

The relaxation of Cu7Se4 on the coarser k-mesh, printed by the script:
step   energy/eV  volume/Å³  force/(eV/Å)  pressure/GPa  cycles
   1  -263.89197    360.247        0.1247         -0.42      13
   2   -263.9055    358.708        0.0093        -0.056      15

VASP's OSZICAR for Cu7Se4, on the final 5×5×4 k-mesh:
       N       E                     dE             d eps       ncg     rms          rms(c)
DAV:   1    -0.265450344686E+03   -0.26545E+03   -0.12474E+01  5824   0.320E+01    0.155E+01
DAV:   2    -0.264356291410E+03    0.10941E+01   -0.15053E+01  5008   0.584E+01    0.101E+01
DAV:   3    -0.264024360288E+03    0.33193E+00   -0.46672E+00  5024   0.368E+01    0.456E+00
DAV:   4    -0.263908268030E+03    0.11609E+00   -0.63397E-01  5536   0.141E+01    0.194E+00
DAV:   5    -0.263927570179E+03   -0.19302E-01   -0.22586E-01  6872   0.347E+00    0.108E+00
DAV:   6    -0.263926827982E+03    0.74220E-03   -0.29563E-02  5336   0.193E+00    0.563E-01
DAV:   7    -0.263927196531E+03   -0.36855E-03   -0.13456E-02  6496   0.143E+00    0.303E-01
DAV:   8    -0.263927497462E+03   -0.30093E-03   -0.60070E-03  5672   0.867E-01    0.167E-01
DAV:   9    -0.263927583825E+03   -0.86362E-04   -0.21118E-03  7016   0.352E-01    0.814E-02
DAV:  10    -0.263927572087E+03    0.11738E-04   -0.30148E-04  6104   0.224E-01    0.534E-02
DAV:  11    -0.263927580416E+03   -0.83297E-05   -0.10739E-04  6320   0.841E-02    0.342E-02
DAV:  12    -0.263927583942E+03   -0.35252E-05   -0.30838E-05  4464   0.887E-02
   1 F= -.26392758E+03 E0= -.26389144E+03  d E =-.722852E-01

Rb2Cu5Se3Br, as DFT relaxed it:
P-1; a 8.100, b 8.275, c 15.259, α 105.6, β 105.2, γ 90.1
Rb 2i 0.181 0.930 0.359
Rb 2i 0.176 0.426 0.351
Rb 2i 0.681 0.932 0.362
Rb 2i 0.676 0.426 0.351
Cu 2i 0.244 0.947 0.982
Cu 2i 0.922 0.990 0.884
Cu 2i 0.043 0.606 0.117
Cu 2i 0.193 0.629 0.891
Cu 2i 0.181 0.178 0.882
Cu 2i 0.305 0.235 0.105
Cu 2i 0.306 0.800 0.123
Cu 2i 0.266 0.469 0.018
Cu 2i 0.453 0.007 0.881
Cu 2i 0.577 0.629 0.121
Se 2i 0.348 0.573 0.196
Se 2i 0.138 0.366 0.775
Se 2i 0.993 0.745 0.989
Se 2i 0.151 0.878 0.804
Se 2i 0.365 0.094 0.224
Se 2i 0.489 0.741 0.987
Br 2i 0.503 0.256 0.506
Br 2i 0.003 0.750 0.506
Rb has 8 Se/Br at 3.37–3.85 Å; Cu has 3 or 4 Se at 2.36–2.89 Å.

The relaxation of Rb2Cu5Se3Br on the coarser k-mesh, printed by the script:
step   energy/eV  volume/Å³  force/(eV/Å)  pressure/GPa  cycles
   1  -588.28069    933.203        0.1695        -0.471      29
   2  -588.21284    914.656         0.173         0.525      18
   3  -588.40807    935.278        0.0717         0.081      30
   4  -588.40881    943.219        0.2049         0.314      17
   5  -588.42387    945.591        0.0625        -0.169      21
   6  -588.42969    950.802        0.0676        -0.235      19
   7  -588.43489    951.682        0.0884        -0.133      18
   8  -588.44574    948.851         0.035        -0.291      23
   9  -588.45105    947.629         0.038        -0.149      24

VASP's OSZICAR for Rb2Cu5Se3Br, on the final 5×4×3 k-mesh:
       N       E                     dE             d eps       ncg     rms          rms(c)
DAV:   1    -0.591744460696E+03   -0.59174E+03   -0.30435E+01 21936   0.294E+01    0.208E+01
DAV:   2    -0.588996426333E+03    0.27480E+01   -0.31804E+01 17832   0.454E+01    0.211E+01
DAV:   3    -0.588529787631E+03    0.46664E+00   -0.47658E+00 20968   0.143E+01    0.707E+00
DAV:   4    -0.588508324853E+03    0.21463E-01   -0.74429E-01 21576   0.792E+00    0.535E+00
DAV:   5    -0.588486510399E+03    0.21814E-01   -0.24075E-01 20296   0.497E+00    0.404E+00
DAV:   6    -0.588498164858E+03   -0.11654E-01   -0.11456E-01 28560   0.894E-01    0.364E+00
DAV:   7    -0.588498906754E+03   -0.74190E-03   -0.90862E-03 23752   0.379E-01    0.495E+00
DAV:   8    -0.588500613485E+03   -0.17067E-02   -0.75603E-02 18512   0.213E+00    0.171E+00
DAV:   9    -0.588496583883E+03    0.40296E-02   -0.20781E-02 21984   0.104E+00    0.108E+00
DAV:  10    -0.588496552075E+03    0.31808E-04   -0.37769E-03 24832   0.193E-01    0.678E-01
DAV:  11    -0.588495974785E+03    0.57729E-03   -0.99273E-04 23280   0.197E-01    0.388E-01
DAV:  12    -0.588495754660E+03    0.22013E-03   -0.11925E-03 22104   0.174E-01    0.600E-01
DAV:  13    -0.588495769633E+03   -0.14973E-04   -0.43982E-04 23000   0.106E-01    0.592E-01
DAV:  14    -0.588495758027E+03    0.11606E-04   -0.82453E-05 14408   0.753E-02
   1 F= -.58849576E+03 E0= -.58849396E+03  d E =-.359794E-02

Rb4Cu3Se2Br3, as DFT relaxed it:
P1; a 4.178, b 8.175, c 20.508, α 86.8, β 84.2, γ 76.9
Rb 0.984 0.911 0.403
Rb 0.167 0.014 0.820
Rb 0.868 0.948 0.596
Rb 0.669 0.846 0.175
Rb 0.774 0.395 0.389
Rb 0.960 0.505 0.801
Rb 0.075 0.465 0.610
Rb 0.894 0.356 0.201
Cu 0.143 0.861 0.993
Cu 0.471 0.522 0.974
Cu 0.976 0.245 0.970
Cu 0.507 0.262 0.057
Cu 0.560 0.044 0.974
Cu 0.897 0.609 0.032
Se 0.495 0.298 0.905
Se 0.373 0.549 0.092
Se 0.732 0.769 0.932
Se 0.097 0.085 0.071
Br 0.534 0.681 0.504
Br 0.446 0.123 0.297
Br 0.410 0.734 0.702
Br 0.317 0.179 0.494
Br 0.220 0.628 0.286
Br 0.626 0.232 0.712
Rb has 7 Se/Br at 3.34–3.70 Å; Cu has 3 Se at 2.35–2.62 Å; Cu–Cu contacts of 2.49–2.51 Å.

The relaxation of Rb4Cu3Se2Br3 on the coarser k-mesh, printed by the script:
step   energy/eV  volume/Å³  force/(eV/Å)  pressure/GPa  cycles
   1  -354.47212    671.855        0.2443         0.066      17
   2  -354.47651    685.379         0.238         -0.44      16
   3  -354.53337    680.355        0.1044        -0.052      19
   4  -354.53737    676.167        0.0614          0.09      16
   5  -354.54133    678.451        0.0252        -0.024      22

VASP's OSZICAR for Rb4Cu3Se2Br3, on the final 6×3×1 k-mesh:
       N       E                     dE             d eps       ncg     rms          rms(c)
DAV:   1    -0.362837680259E+03   -0.36284E+03   -0.35172E+01  3696   0.784E+01    0.385E+01
DAV:   2    -0.370427734914E+03   -0.75901E+01   -0.24335E+02  3400   0.116E+02    0.864E+01
DAV:   3    -0.364926815985E+03    0.55009E+01   -0.47769E+01  4112   0.394E+01    0.298E+01
DAV:   4    -0.355256082620E+03    0.96707E+01   -0.20156E+01  3896   0.408E+01    0.982E+00
DAV:   5    -0.355044270309E+03    0.21181E+00   -0.70302E+00  4736   0.132E+01    0.904E+00
DAV:   6    -0.355204207675E+03   -0.15994E+00   -0.68463E-01  3760   0.638E+00    0.756E+00
DAV:   7    -0.355096240215E+03    0.10797E+00   -0.92850E-02  3752   0.351E+00    0.670E+00
DAV:   8    -0.354721083214E+03    0.37516E+00   -0.64486E-01  4096   0.121E+01    0.238E+00
DAV:   9    -0.354733749998E+03   -0.12667E-01   -0.45817E-01  4048   0.302E+00    0.220E+00
DAV:  10    -0.354736397261E+03   -0.26473E-02   -0.40167E-02  3688   0.210E+00    0.207E+00
DAV:  11    -0.354727929063E+03    0.84682E-02   -0.83891E-03  3632   0.147E+00    0.174E+00
DAV:  12    -0.354722394819E+03    0.55342E-02   -0.15643E-02  4720   0.151E+00    0.151E+00
DAV:  13    -0.354721718406E+03    0.67641E-03   -0.30074E-02  4096   0.226E+00    0.124E+00
DAV:  14    -0.354718094934E+03    0.36235E-02   -0.19558E-02  3528   0.132E+00    0.803E-01
DAV:  15    -0.354717149808E+03    0.94513E-03   -0.62598E-03  4888   0.604E-01    0.519E-01
DAV:  16    -0.354717232563E+03   -0.82755E-04   -0.75999E-04  3072   0.119E-01    0.524E-01
DAV:  17    -0.354717124046E+03    0.10852E-03   -0.10195E-04  3896   0.108E-01    0.478E-01
DAV:  18    -0.354717181826E+03   -0.57779E-04   -0.11905E-03  3424   0.241E-01    0.401E-01
DAV:  19    -0.354717342728E+03   -0.16090E-03   -0.10350E-03  3560   0.312E-01    0.379E-01
DAV:  20    -0.354717326184E+03    0.16544E-04   -0.33744E-04  3912   0.740E-02    0.389E-01
DAV:  21    -0.354717316993E+03    0.91909E-05   -0.19552E-05  2320   0.246E-02    0.393E-01
DAV:  22    -0.354717325467E+03   -0.84737E-05   -0.14936E-06  1664   0.898E-03    0.395E-01
DAV:  23    -0.354717165543E+03    0.15992E-03   -0.76228E-05  3464   0.744E-02    0.372E-01
DAV:  24    -0.354717058936E+03    0.10661E-03   -0.30961E-04  4232   0.841E-02    0.450E-01
DAV:  25    -0.354717069699E+03   -0.10763E-04   -0.59211E-05  2784   0.396E-02    0.458E-01
DAV:  26    -0.354717096566E+03   -0.26867E-04   -0.55345E-06  1608   0.241E-02    0.469E-01
DAV:  27    -0.354717186818E+03   -0.90252E-04   -0.12375E-04  3240   0.957E-02    0.595E-01
DAV:  28    -0.354717228632E+03   -0.41815E-04   -0.43212E-05  3152   0.373E-02    0.650E-01
DAV:  29    -0.354717172275E+03    0.56358E-04   -0.30296E-05  2392   0.487E-02    0.564E-01
DAV:  30    -0.354717101975E+03    0.70299E-04   -0.34644E-05  2408   0.352E-02    0.483E-01
DAV:  31    -0.354717034577E+03    0.67399E-04   -0.74317E-05  3176   0.608E-02    0.347E-01
DAV:  32    -0.354716978614E+03    0.55963E-04   -0.81225E-05  3296   0.482E-02    0.237E-01
DAV:  33    -0.354716929710E+03    0.48904E-04   -0.87854E-05  3848   0.685E-02    0.984E-02
DAV:  34    -0.354716925174E+03    0.45350E-05   -0.34134E-05  2432   0.301E-02
   1 F= -.35471693E+03 E0= -.35471693E+03  d E =-.118893E-15

RbCu3Se2, as DFT relaxed it:
C2/m; a 15.159, b 3.990, c 8.545, α 90.0, β 111.2, γ 90.0
Rb 4i 0.638 0.500 0.545
Cu 4i 0.584 0.000 0.119
Cu 4i 0.689 0.000 0.949
Cu 4i 0.940 0.000 0.086
Se 4i 0.695 0.500 0.179
Se 4i 0.975 0.500 0.260
Rb has 7 Se at 3.41–3.53 Å; Cu has 3 or 4 Se at 2.37–2.79 Å.

The relaxation of RbCu3Se2 on the coarser k-mesh, printed by the script:
step   energy/eV  volume/Å³  force/(eV/Å)  pressure/GPa  cycles
   1  -157.75573    246.425        0.0645        -0.929      17
   2  -157.77122    241.527        0.0672        -0.057      16
   3  -157.77744     241.24        0.0198         0.151      16
   4  -157.77747    242.056        0.0055        -0.172      18
   5  -157.77773    241.604        0.0045        -0.056      19
   6   -157.8009    241.604         0.006        -0.173      19
   7  -157.78715    236.798         0.095         0.653      19
   8  -157.80106    240.951        0.0025         0.001      14

VASP's OSZICAR for RbCu3Se2, on the final 6×4×3 k-mesh:
       N       E                     dE             d eps       ncg     rms          rms(c)
DAV:   1    -0.158080488122E+03   -0.15808E+03   -0.23742E+00  7984   0.300E+01    0.491E+00
DAV:   2    -0.157922315915E+03    0.15817E+00   -0.29812E+00  6527   0.373E+01    0.446E+00
DAV:   3    -0.157786642829E+03    0.13567E+00   -0.54585E-01  6102   0.179E+01    0.152E+00
DAV:   4    -0.157797750410E+03   -0.11108E-01   -0.20832E-01  7753   0.375E+00    0.356E+00
DAV:   5    -0.157799987653E+03   -0.22372E-02   -0.23556E-02  8395   0.789E-01    0.513E+00
DAV:   6    -0.157801896090E+03   -0.19084E-02   -0.40979E-03  6863   0.588E-01    0.413E+00
DAV:   7    -0.157802563468E+03   -0.66738E-03   -0.51028E-03  6822   0.118E+00    0.158E+00
DAV:   8    -0.157801473916E+03    0.10896E-02   -0.25967E-03  6082   0.106E+00    0.130E+00
DAV:   9    -0.157801413156E+03    0.60760E-04   -0.72460E-04  7310   0.191E-01    0.137E+00
DAV:  10    -0.157801390447E+03    0.22709E-04   -0.88456E-05  8681   0.624E-02    0.140E+00
DAV:  11    -0.157801245237E+03    0.14521E-03   -0.99560E-05  7133   0.813E-02    0.937E-01
DAV:  12    -0.157801067673E+03    0.17756E-03   -0.28733E-04  8283   0.151E-01    0.634E-01
DAV:  13    -0.157801068583E+03   -0.91051E-06   -0.17758E-04  5981   0.150E-01    0.553E-01
DAV:  14    -0.157801065937E+03    0.26464E-05   -0.46552E-05  8063   0.830E-02    0.310E-01
DAV:  15    -0.157801064135E+03    0.18025E-05   -0.52896E-05  6912   0.464E-02    0.286E-02
DAV:  16    -0.157801059665E+03    0.44697E-05   -0.22679E-05  4735   0.547E-02    0.115E-02
DAV:  17    -0.157801059682E+03   -0.16880E-07   -0.25899E-06  3108   0.177E-02
   1 F= -.15780106E+03 E0= -.15780106E+03  d E =-.182311E-12

RbCu5Se3, as DFT relaxed it:
Pmma; a 9.907, b 4.012, c 8.755, α 90.0, β 90.0, γ 90.0
Rb 2e 0.250 0.000 0.037
Cu 4j 0.107 0.500 0.430
Cu 4i 0.080 0.000 0.630
Cu 2f 0.250 0.500 0.682
Se 2e 0.250 0.000 0.428
Se 4j 0.033 0.500 0.792
Rb has 9 Se at 3.43–3.76 Å; Cu has 2 or 3 Se at 2.35–2.50 Å; Cu–Cu contacts of 2.45 Å.

The relaxation of RbCu5Se3 on the coarser k-mesh, printed by the script:
step   energy/eV  volume/Å³  force/(eV/Å)  pressure/GPa  cycles
   1  -228.99973    356.628         0.081        -0.723      15
   2  -229.01812     349.54         0.086         0.046      15
   3  -229.05057    347.154        0.0315         0.193      16
   4  -229.05394    348.714         0.018         0.084      15
   5  -229.05119    350.999        0.0108        -0.452      19
   6  -229.05348    349.498        0.0033         -0.15      17
   7  -229.18065    349.498        0.0149        -0.483      19
   8  -229.15697    342.543        0.1411         0.413      27
   9  -229.17857    345.468        0.0488         0.264      17
  10  -229.18195    347.244        0.0114         0.059      20
  11  -229.18225    347.941        0.0038        -0.082      21

VASP's OSZICAR for RbCu5Se3, on the final 6×3×3 k-mesh:
       N       E                     dE             d eps       ncg     rms          rms(c)
DAV:   1    -0.230057455273E+03   -0.23006E+03   -0.79656E+00  4416   0.266E+01    0.106E+01
DAV:   2    -0.229364534773E+03    0.69292E+00   -0.70811E+00  3936   0.424E+01    0.585E+00
DAV:   3    -0.229168343292E+03    0.19619E+00   -0.14874E+00  4056   0.232E+01    0.223E+00
DAV:   4    -0.229170534311E+03   -0.21910E-02   -0.29992E-01  4864   0.669E+00    0.355E+00
DAV:   5    -0.229182891062E+03   -0.12357E-01   -0.11575E-01  5784   0.194E+00    0.651E+00
DAV:   6    -0.229183899242E+03   -0.10082E-02   -0.12194E-02  6192   0.976E-01    0.732E+00
DAV:   7    -0.229187175698E+03   -0.32765E-02   -0.19624E-02  4760   0.223E+00    0.762E+00
DAV:   8    -0.229186754260E+03    0.42144E-03   -0.58107E-03  4408   0.995E-01    0.772E+00
DAV:   9    -0.229186193407E+03    0.56085E-03   -0.14510E-03  5736   0.327E-01    0.787E+00
DAV:  10    -0.229186123940E+03    0.69468E-04   -0.30593E-04  5368   0.774E-02    0.792E+00
DAV:  11    -0.229185964091E+03    0.15985E-03   -0.10234E-04  6456   0.144E-01    0.781E+00
DAV:  12    -0.229185702925E+03    0.26117E-03   -0.85691E-05  4656   0.123E-01    0.773E+00
DAV:  13    -0.229185587891E+03    0.11503E-03   -0.29806E-05  3608   0.443E-02    0.765E+00
DAV:  14    -0.229185336322E+03    0.25157E-03   -0.46237E-05  4944   0.882E-02    0.735E+00
DAV:  15    -0.229184404738E+03    0.93158E-03   -0.39324E-04  4664   0.147E-01    0.637E+00
DAV:  16    -0.229183516678E+03    0.88806E-03   -0.62302E-04  5520   0.147E-01    0.485E+00
DAV:  17    -0.229182518816E+03    0.99786E-03   -0.17370E-03  4792   0.330E-01    0.236E+00
DAV:  18    -0.229182298177E+03    0.22064E-03   -0.10468E-03  6088   0.126E-01    0.881E-01
DAV:  19    -0.229182268286E+03    0.29890E-04   -0.16708E-04  5232   0.877E-02    0.236E-01
DAV:  20    -0.229182255816E+03    0.12470E-04   -0.35946E-05  4456   0.439E-02    0.965E-02
DAV:  21    -0.229182250240E+03    0.55760E-05   -0.29325E-05  4016   0.320E-02    0.228E-02
DAV:  22    -0.229182250393E+03   -0.15305E-06   -0.57813E-06  2056   0.197E-02
   1 F= -.22918225E+03 E0= -.22918225E+03  d E =-.379889E-10

Cu9Se5, as DFT relaxed it:
P1; a 5.721, b 6.940, c 6.945, α 78.7, β 65.9, γ 66.6
Cu 0.196 0.316 0.909
Cu 0.948 0.928 0.747
Cu 0.725 0.540 0.521
Cu 0.676 0.291 0.923
Cu 0.449 0.902 0.698
Cu 0.570 0.079 0.308
Cu 0.352 0.654 0.024
Cu 0.502 0.459 0.326
Cu 0.832 0.705 0.128
Se 0.024 0.010 0.035
Se 0.827 0.606 0.805
Se 0.612 0.202 0.612
Se 0.361 0.818 0.416
Se 0.178 0.387 0.242
Cu has 3 or 4 Se at 2.38–2.72 Å; Cu–Cu contacts of 2.46–2.48 Å.

The relaxation of Cu9Se5 on the coarser k-mesh, printed by the script:
step   energy/eV  volume/Å³  force/(eV/Å)  pressure/GPa  cycles
   1  -166.96672    236.222        0.1205        -1.725      12
   2  -167.00371    231.525        0.1207        -0.527      16
   3  -167.03328    229.435        0.0824         0.064      14
   4  -167.03608    229.854        0.0319         0.242      14
   5  -167.03605    231.011        0.0346        -0.343      16
   6  -167.03737    230.317        0.0236        -0.182      31
   7   -167.0354    229.213        0.0545         0.104      17
   8  -167.03761    229.919        0.0108          0.04      17
   9  -167.03766    230.106         0.015          0.16      18
  10  -167.03663    230.827        0.0197        -0.077      17

VASP's OSZICAR for Cu9Se5, on the final 7×5×5 k-mesh:
       N       E                     dE             d eps       ncg     rms          rms(c)
DAV:   1    -0.168147606066E+03   -0.16815E+03   -0.76707E+00 18912   0.440E+01    0.121E+01
DAV:   2    -0.167288510281E+03    0.85910E+00   -0.82252E+00 16232   0.652E+01    0.722E+00
DAV:   3    -0.167029655936E+03    0.25885E+00   -0.18176E+00 15696   0.330E+01    0.213E+00
DAV:   4    -0.167049944625E+03   -0.20289E-01   -0.49396E-01 19072   0.931E+00    0.147E+00
DAV:   5    -0.167060551918E+03   -0.10607E-01   -0.13397E-01 22320   0.276E+00    0.746E-01
DAV:   6    -0.167059937813E+03    0.61411E-03   -0.10401E-02 24120   0.145E+00    0.589E-01
DAV:   7    -0.167059916180E+03    0.21633E-04   -0.37012E-03 21488   0.131E+00    0.396E-01
DAV:   8    -0.167059891954E+03    0.24226E-04   -0.13942E-03 17624   0.637E-01    0.227E-01
DAV:   9    -0.167059886526E+03    0.54276E-05   -0.54945E-04 21744   0.209E-01    0.147E-01
DAV:  10    -0.167059865400E+03    0.21127E-04   -0.87174E-05 18176   0.153E-01    0.106E-01
DAV:  11    -0.167059852039E+03    0.13361E-04   -0.52879E-05 17128   0.785E-02    0.577E-02
DAV:  12    -0.167059850187E+03    0.18525E-05   -0.19949E-05 12376   0.496E-02
   1 F= -.16705985E+03 E0= -.16704906E+03  d E =-.215754E-01

RbCu4Se3, as DFT relaxed it:
P4/mmm; a 3.987, b 3.987, c 9.893, α 90.0, β 90.0, γ 90.0
Rb 1b 0.000 0.000 0.500
Cu 4i 0.000 0.500 0.843
Se 1a 0.000 0.000 0.000
Se 2h 0.500 0.500 0.706
Rb has 8 Se at 3.48 Å; Cu has 4 Se at 2.41–2.53 Å.

The relaxation of RbCu4Se3 on the coarser k-mesh, printed by the script:
step   energy/eV  volume/Å³  force/(eV/Å)  pressure/GPa  cycles
   1  -104.15437    160.924        0.0211        -1.126      12
   2  -104.16612    157.726        0.0269        -0.258      15
   3   -104.1669    157.266         0.001         0.056      15

VASP's OSZICAR for RbCu4Se3, on the final 8×8×4 k-mesh:
       N       E                     dE             d eps       ncg     rms          rms(c)
DAV:   1    -0.104547487967E+03   -0.10455E+03   -0.25610E+00  6508   0.264E+01    0.559E+00
DAV:   2    -0.104318669822E+03    0.22882E+00   -0.38743E+00  5670   0.291E+01    0.487E+00
DAV:   3    -0.104144884436E+03    0.17379E+00   -0.64851E-01  5800   0.129E+01    0.776E-01
DAV:   4    -0.104151605596E+03   -0.67212E-02   -0.83770E-02  7624   0.201E+00    0.228E+00
DAV:   5    -0.104153036358E+03   -0.14308E-02   -0.42261E-03  6746   0.409E-01    0.255E+00
DAV:   6    -0.104153052643E+03   -0.16284E-04   -0.20095E-03  7768   0.488E-01    0.629E-01
DAV:   7    -0.104152362415E+03    0.69023E-03   -0.17319E-03  7912   0.378E-01    0.489E-01
DAV:   8    -0.104152169366E+03    0.19305E-03   -0.55764E-04  5302   0.133E-01    0.367E-01
DAV:   9    -0.104152143504E+03    0.25862E-04   -0.67353E-05  7552   0.386E-02    0.252E-01
DAV:  10    -0.104152117424E+03    0.26079E-04   -0.38746E-05  6336   0.411E-02    0.177E-01
DAV:  11    -0.104152101214E+03    0.16211E-04   -0.40404E-05  6794   0.296E-02    0.176E-02
DAV:  12    -0.104152102057E+03   -0.84285E-06   -0.47400E-06  4662   0.145E-02
   1 F= -.10415210E+03 E0= -.10414335E+03  d E =-.175006E-01

Cu2Se, as DFT relaxed it:
P43212; a 4.260, b 4.260, c 10.606, α 90.0, β 90.0, γ 90.0
Cu 8b 0.109 0.567 0.332
Se 4a 0.400 0.600 0.750
Cu has 3 Se at 2.37–2.45 Å.

The relaxation of Cu2Se on the coarser k-mesh, printed by the script:
step   energy/eV  volume/Å³  force/(eV/Å)  pressure/GPa  cycles
   1  -142.00438    198.554        0.0597        -2.056      10
   2  -142.04656    194.604        0.0707        -0.478      15
   3   -142.0761    192.606        0.0346        -0.065      14
   4  -142.07827    192.146        0.0066         0.096      13
   5  -142.07933    192.438        0.0038         0.056      21

VASP's OSZICAR for Cu2Se, on the final 6×6×2 k-mesh:
       N       E                     dE             d eps       ncg     rms          rms(c)
DAV:   1    -0.143600649569E+03   -0.14360E+03   -0.10717E+01  3816   0.336E+01    0.140E+01
DAV:   2    -0.142557685968E+03    0.10430E+01   -0.14451E+01  3288   0.504E+01    0.871E+00
DAV:   3    -0.142072853570E+03    0.48483E+00   -0.24322E+00  3256   0.217E+01    0.648E-01
DAV:   4    -0.142088208141E+03   -0.15355E-01   -0.11029E-01  4232   0.202E+00    0.728E-01
DAV:   5    -0.142089340977E+03   -0.11328E-02   -0.21756E-02  3840   0.171E+00    0.398E-01
DAV:   6    -0.142088238588E+03    0.11024E-02   -0.61096E-03  3472   0.104E+00    0.371E-02
DAV:   7    -0.142088343673E+03   -0.10509E-03   -0.83562E-04  4600   0.126E-01    0.251E-02
DAV:   8    -0.142088340483E+03    0.31904E-05   -0.39893E-05  3536   0.601E-02    0.114E-02
DAV:   9    -0.142088338922E+03    0.15611E-05   -0.34270E-06  2088   0.192E-02
   1 F= -.14208834E+03 E0= -.14208834E+03  d E =-.361160E-12

Rb3Cu8Se6, as DFT relaxed it:
C2/m; a 18.355, b 3.960, c 10.170, α 90.0, β 106.7, γ 90.0
Rb 4i 0.810 0.500 0.695
Rb 2b 0.000 0.500 0.000
Cu 4i 0.577 0.500 0.532
Cu 4i 0.803 0.500 0.089
Cu 4i 0.982 0.500 0.364
Cu 4i 0.605 0.500 0.783
Se 4i 0.661 0.500 0.022
Se 4i 0.964 0.000 0.710
Se 4i 0.846 0.500 0.351
Rb has 7 or 8 Se at 3.40–3.75 Å; Cu has 3 or 4 Se at 2.35–2.70 Å; Cu–Cu contacts of 2.46 Å.

The relaxation of Rb3Cu8Se6 on the coarser k-mesh, printed by the script:
step   energy/eV  volume/Å³  force/(eV/Å)  pressure/GPa  cycles
   1  -226.37258    360.634        0.0854        -0.995      29
   2  -226.39582    353.466        0.0842        -0.424      17
   3  -226.40793    350.411        0.0242         0.197      16
   4   -226.4105    352.936        0.0085        -0.004      18
   5  -226.41007    354.048        0.0042         -0.11      18

VASP's OSZICAR for Rb3Cu8Se6, on the final 9×4×4 k-mesh:
       N       E                     dE             d eps       ncg     rms          rms(c)
DAV:   1    -0.227887959666E+03   -0.22789E+03   -0.96094E+00 24856   0.506E+01    0.138E+01
DAV:   2    -0.227996956988E+03   -0.10900E+00   -0.15659E+01 17780   0.741E+01    0.132E+01
DAV:   3    -0.226292068384E+03    0.17049E+01   -0.35167E+00 17164   0.409E+01    0.266E+00
DAV:   4    -0.226400694565E+03   -0.10863E+00   -0.19280E+00 25360   0.128E+01    0.529E+00
DAV:   5    -0.226396803778E+03    0.38908E-02   -0.30775E-01 17920   0.792E+00    0.548E+00
DAV:   6    -0.226402275573E+03   -0.54718E-02   -0.56181E-02 23056   0.138E+00    0.801E+00
DAV:   7    -0.226403956736E+03   -0.16812E-02   -0.27315E-02 22088   0.173E+00    0.666E+00
DAV:   8    -0.226400688904E+03    0.32678E-02   -0.13552E-02 22080   0.171E+00    0.497E+00
DAV:   9    -0.226400528452E+03    0.16045E-03   -0.48724E-03 20848   0.109E+00    0.352E+00
DAV:  10    -0.226400517800E+03    0.10652E-04   -0.16189E-03 22304   0.457E-01    0.320E+00
DAV:  11    -0.226400382216E+03    0.13558E-03   -0.73310E-04 20448   0.273E-01    0.237E+00
DAV:  12    -0.226399972556E+03    0.40966E-03   -0.53871E-04 24640   0.246E-01    0.175E+00
DAV:  13    -0.226399744145E+03    0.22841E-03   -0.50231E-04 26112   0.221E-01    0.116E+00
DAV:  14    -0.226399681096E+03    0.63049E-04   -0.31693E-04 19488   0.141E-01    0.742E-01
DAV:  15    -0.226399641813E+03    0.39283E-04   -0.10761E-04 20752   0.164E-01    0.397E-01
DAV:  16    -0.226399615019E+03    0.26794E-04   -0.18628E-04 25720   0.138E-01    0.151E-01
DAV:  17    -0.226399619734E+03   -0.47142E-05   -0.54997E-05 16752   0.508E-02    0.335E-02
DAV:  18    -0.226399620283E+03   -0.54925E-06   -0.59356E-06  9272   0.332E-02
   1 F= -.22639962E+03 E0= -.22638445E+03  d E =-.303441E-01

The lowest states of the two searches for RbCu3Se2, in the potential:
group  atoms  Å³/atom  meV/atom
C2/m      12    20.16       0.0
C2/m      12    20.16       0.0
P1        24    20.57      16.4
P21       24    20.58      16.4
C2/m      12    20.91      17.8
P1        24    20.56      18.9
P1        24    20.61      19.1
P-1       36    20.83      20.0
P-1       36    20.99      21.7
P1        18    21.75      22.8
P2/m      18    21.50      23.0
C2/m       6    23.27      26.5

The lowest of them:
C2/m; a 15.316, b 4.031, c 8.439, α 90.0, β 111.8, γ 90.0
Rb 4i 0.637 0.500 0.546
Cu 4i 0.587 0.000 0.124
Cu 4i 0.690 0.000 0.949
Cu 4i 0.939 0.000 0.091
Se 4i 0.695 0.500 0.181
Se 4i 0.977 0.500 0.261
Rb has 7 Se at 3.39–3.51 Å; Cu has 3 or 4 Se at 2.38–2.79 Å.

The lowest states of the two searches for RbCu5Se3, in the potential:
group  atoms  Å³/atom  meV/atom
Pmma      18    19.37       0.0
Pmma      18    19.37       0.0
C2/m      18    18.62       6.5
P21       18    19.48      13.0
P21       18    19.49      13.0
P21/m     36    20.06      13.2
P21/m     36    20.07      13.2
C2/m      36    20.03      13.5
C2/m      36    20.02      13.5
Pm        18    19.88      15.2
Pm        18    19.88      15.2
P-1       36    18.45      18.5

The lowest of them:
Pmma; a 9.897, b 4.057, c 8.682, α 90.0, β 90.0, γ 90.0
Rb 2f 0.250 0.500 0.044
Cu 4i 0.111 0.000 0.430
Cu 4j 0.075 0.500 0.641
Cu 2e 0.250 0.000 0.695
Se 2f 0.250 0.500 0.440
Se 4i 0.029 0.000 0.794
Rb has 9 Se at 3.44–3.70 Å; Cu has 2 or 3 Se at 2.35–2.47 Å; Cu–Cu contacts of 2.50 Å.

The lowest states of the two searches for Rb3Cu6Se4Br, in the potential:
group  atoms  Å³/atom  meV/atom
P1        14    23.73       0.0
P1        14    23.73       0.0
P1        56    23.31       0.5
P-1       28    25.61       4.9
C2/m      28    23.83       5.1
Cm        14    22.91       6.2
Cm        14    22.91       6.2
P1        28    23.91       6.9
P1        28    23.86       7.1
Pm        28    25.81       8.2
P1        14    23.47       9.4
P1        14    23.47       9.4

The lowest of them:
P1; a 4.113, b 6.534, c 13.181, α 98.8, β 90.1, γ 108.1
Rb 0.611 0.424 0.596
Rb 0.649 0.490 0.016
Rb 0.394 0.979 0.823
Cu 0.819 0.835 0.275
Cu 0.390 0.966 0.123
Cu 0.242 0.689 0.397
Cu 0.010 0.211 0.209
Cu 0.435 0.068 0.335
Cu 0.864 0.941 0.485
Se 0.932 0.052 0.038
Se 0.321 0.853 0.567
Se 0.026 0.252 0.389
Se 0.230 0.655 0.217
Br 0.113 0.424 0.805
Rb has 6 or 7 Se/Br at 3.34–3.50 Å; Cu has 3 Se at 2.31–2.78 Å.

The lowest states of the two searches for Rb4Cu3Se2Br3, in the potential:
group  atoms  Å³/atom  meV/atom
P1        24    27.99       0.0
P1        24    28.02       2.8
P1        48    27.65       3.3
P1        24    28.06       3.4
P1        24    28.06       3.4
P-1       48    27.32       3.6
P1        24    27.45       3.7
P1        24    27.45       3.7
P1        24    28.10       5.8
P1        24    28.14       6.3
P1        12    30.87      10.1
P1        24    30.86      10.2

The lowest of them:
P1; a 4.148, b 8.237, c 20.322, α 86.7, β 84.2, γ 76.7
Rb 0.985 0.910 0.402
Rb 0.186 0.014 0.820
Rb 0.868 0.947 0.597
Rb 0.649 0.846 0.176
Rb 0.763 0.394 0.390
Rb 0.972 0.505 0.801
Rb 0.086 0.464 0.609
Rb 0.883 0.355 0.201
Cu 0.171 0.850 0.995
Cu 0.447 0.530 0.970
Cu 0.999 0.256 0.968
Cu 0.488 0.266 0.057
Cu 0.584 0.041 0.975
Cu 0.871 0.611 0.034
Se 0.516 0.295 0.904
Se 0.356 0.551 0.092
Se 0.745 0.768 0.931
Se 0.074 0.085 0.070
Br 0.538 0.682 0.504
Br 0.439 0.124 0.297
Br 0.416 0.732 0.702
Br 0.313 0.176 0.495
Br 0.205 0.626 0.286
Br 0.641 0.234 0.711
Rb has 7 Se/Br at 3.33–3.69 Å; Cu has 3 Se at 2.36–2.70 Å.

The lowest states of the two searches for Rb2Cu5Se3Br, in the potential:
group  atoms  Å³/atom  meV/atom
P-1       44    21.21       0.0
C2/c      44    21.21       0.0
P2/m      22    23.38       0.3
P-1       44    21.22       0.3
P-1       44    21.21       0.3
C2/m      44    21.20       0.6
Ibam      44    20.86       0.9
C2/m      22    21.05       1.3
Cm        44    21.38       1.4
Cmm2      22    21.02       2.6
Cm        44    21.12       2.6
P-1       22    21.85       2.7

The lowest of them:
P-1; a 8.107, b 8.178, c 15.201, α 105.5, β 105.4, γ 90.0
Rb 2i 0.820 0.070 0.641
Rb 2i 0.824 0.574 0.647
Rb 2i 0.319 0.068 0.637
Rb 2i 0.323 0.573 0.647
Cu 2i 0.274 0.034 0.016
Cu 2i 0.042 0.050 0.116
Cu 2i 0.927 0.436 0.887
Cu 2i 0.326 0.354 0.119
Cu 2i 0.278 0.815 0.121
Cu 2i 0.207 0.736 0.883
Cu 2i 0.156 0.192 0.876
Cu 2i 0.261 0.515 0.984
Cu 2i 0.580 0.996 0.128
Cu 2i 0.451 0.367 0.871
Se 2i 0.153 0.420 0.801
Se 2i 0.360 0.630 0.226
Se 2i 0.004 0.253 0.007
Se 2i 0.353 0.119 0.199
Se 2i 0.135 0.902 0.774
Se 2i 0.503 0.254 0.008
Br 2i 0.998 0.744 0.494
Br 2i 0.496 0.250 0.494
Rb has 8 Se/Br at 3.34–3.78 Å; Cu has 3 or 4 Se at 2.37–2.98 Å.

The lowest states of the two searches for Rb2Cu4Se3Br, in the potential:
group   atoms  Å³/atom  meV/atom
P4/mmm     10    22.31       0.0
P4/mmm     10    22.31       0.0
P1         30    23.08      39.3
Imm2       20    23.34      41.4
Pm         30    22.81      43.1
C2/m       20    23.02      48.7
C2/m       20    23.00      49.7
P1         30    22.72      50.0
Pm         30    22.74      51.0
P-1        20    22.83      51.2
C2/m       20    22.83      51.4
Pmmm       20    22.97      51.4

The lowest of them:
P4/mmm; a 3.998, b 3.998, c 13.956, α 90.0, β 90.0, γ 90.0
Rb 2g 0.000 0.000 0.645
Cu 4i 0.500 0.000 0.111
Se 1a 0.000 0.000 0.000
Se 2h 0.500 0.500 0.208
Br 1d 0.500 0.500 0.500
Rb has 8 Se/Br at 3.48–3.49 Å; Cu has 4 Se at 2.42–2.53 Å.

The lowest states of the two searches for Cu9Se5, in the potential:
group  atoms  Å³/atom  meV/atom
I-4       14    16.36       0.0
I-4       14    16.36       0.0
P1        14    16.28       2.2
P1        14    16.28       2.2
P1        28    16.48       2.2
P4/n      28    16.47       2.6
P4/n      28    16.47       2.7
P1        28    16.42       2.8
P-1       56    16.07       2.9
P-1       56    16.07       2.9
P1        28    16.00       3.0
P21       28    16.67       3.3

The lowest of them:
I-4; a 9.003, b 9.003, c 5.651, α 90.0, β 90.0, γ 90.0
Cu 8g 0.292 0.402 0.751
Cu 2d 0.000 0.500 0.750
Cu 8g 0.689 0.617 0.232
Se 2a 0.000 0.000 0.000
Se 8g 0.095 0.310 0.477
Cu has 4 Se at 2.41–2.51 Å.

The lowest states of the two searches for Cu7Se4, in the potential:
group   atoms  Å³/atom  meV/atom
P-421m     22    16.38       0.0
P-421m     22    16.38       0.0
P1         22    16.29       4.4
Cm         11    16.22       7.5
P21        22    16.77       8.3
P1         22    16.30       8.4
P21        22    16.20       8.8
P21/c      22    16.97       9.1
P21/c      22    16.97       9.1
C222       22    16.43       9.1
P-421c     22    16.44       9.7
P-421c     22    16.55      11.8

The lowest of them:
P-421m; a 6.371, b 6.371, c 8.874, α 90.0, β 90.0, γ 90.0
Cu 2b 0.500 0.500 0.500
Cu 4e 0.645 0.145 0.366
Cu 4e 0.141 0.359 0.124
Cu 4d 0.500 0.500 0.215
Se 4e 0.234 0.734 0.115
Se 4e 0.764 0.264 0.625
Cu has 4 Se at 2.41–2.67 Å.
